# A search for hops corrected by DFT for F1-1: V3Sn5ClO12

Its self-consistent runs, the preliminary ones and those for corrections included. Energies and band edges depend on the program, functional, cutoff and k-points. VASP's pressures are less well converged than its energies
| Program | Functional | Cutoff (eV) | Cell | Å³/atom | k-points | Energy (eV) | Pressure (GPa) | Largest force (eV/Å) |
| --- | --- | --- | --- | --- | --- | --- | --- | --- |
| VASP | r2scan+rvv10 (spin) | 600 | Sn15V9O36Cl2 | 13.245 | 38 | −850.33159 | −0.291 | 1.0152 |
| VASP | r2scan+rvv10 (spin) | 600 | Sn15V9O36Cl2 | 13.245 | 38 | −850.51376 | −0.101 | 0.3776 |
| VASP | r2scan+rvv10 (spin) | 600 | Sn15V9O36Cl2 | 13.245 | 38 | −850.55589 | −0.068 | 0.2467 |
| VASP | r2scan+rvv10 (spin) | 600 | Sn15V9O36Cl2 | 13.245 | 38 | −849.41160 | 0.143 | 0.8441 |
| VASP | r2scan+rvv10 (spin) | 600 | Sn15V9O36Cl2 | 13.245 | 38 | −849.51903 | 0.341 | 1.4903 |
| VASP | r2scan+rvv10 (spin) | 600 | Sn15V9O36Cl2 | 13.245 | 38 | −849.65844 | 0.293 | 0.5105 |
| VASP | r2scan+rvv10 (spin) | 600 | Sn15V9O36Cl2 | 13.245 | 38 | −849.71753 | 0.259 | 0.3754 |
| VASP | r2scan+rvv10 (spin) | 600 | Sn15V9O36Cl2 | 13.245 | 38 | −849.75295 | 0.299 | 0.4433 |
| VASP | r2scan+rvv10 (spin) | 600 | Sn15V9O36Cl2 | 13.245 | 24 | −849.46356 | −0.171 | 1.0243 |
| VASP | r2scan+rvv10 (spin) | 600 | Sn15V9O36Cl2 | 13.245 | 24 | −849.68734 | −0.080 | 0.4337 |
| VASP | r2scan+rvv10 (spin) | 600 | Sn15V9O36Cl2 | 13.245 | 24 | −849.75736 | 0.094 | 0.4375 |
| VASP | r2scan+rvv10 (spin) | 600 | Sn15V9O36Cl2 | 13.245 | 24 | −849.79148 | −0.031 | 0.1931 |
| VASP | r2scan+rvv10 (spin) | 600 | Sn15V9O36Cl2 | 13.245 | 38 | −849.81772 | −0.039 | 0.2879 |
